# Phonons of Na5VO5 in DFT: Na15TaVSbO15

Calculated with VASP (r²SCAN+rVV10) and phonopy.

## The displacements

| Run | Atom | Displacement (Å) | Energy above the undisplaced cell (meV) | Restoring force over displacement (eV/Å²) | Electronic steps |
| --- | --- | --- | --- | --- | --- |
| 1 | O 1 | 0.0132 0.0000 0.0151 | 1.89 | 7.522 | 14 |
| 2 | O 1 | 0.0000 0.0200 0.0000 | 1.73 | 7.053 | 14 |
| 3 | O 9 | 0.0132 0.0000 0.0151 | 4.23 | 18.939 | 14 |
| 4 | O 9 | 0.0132 0.0000 −0.0151 | 3.05 | 12.174 | 14 |
| 5 | O 9 | 0.0000 0.0200 0.0000 | 3.42 | 13.995 | 14 |
| 6 | O 25 | 0.0132 0.0000 0.0151 | 2.30 | 10.441 | 14 |
| 7 | O 25 | 0.0000 0.0200 0.0000 | 4.51 | 21.120 | 14 |
| 8 | O 33 | 0.0132 0.0000 0.0151 | 3.52 | 14.778 | 14 |
| 9 | O 33 | 0.0000 0.0200 0.0000 | 1.64 | 7.301 | 14 |
| 10 | Na 41 | 0.0132 0.0000 0.0151 | 1.85 | 4.162 | 14 |
| 11 | Na 41 | 0.0000 0.0200 0.0000 | 1.42 | 4.388 | 14 |
| 12 | Na 49 | 0.0132 0.0000 0.0151 | 1.23 | 3.969 | 14 |
| 13 | Na 49 | 0.0132 0.0000 −0.0151 | 0.96 | 4.276 | 14 |
| 14 | Na 49 | 0.0000 0.0200 0.0000 | 1.16 | 3.259 | 14 |
| 15 | Na 65 | 0.0132 0.0000 0.0151 | 0.88 | 3.918 | 14 |
| 16 | Na 65 | 0.0000 0.0200 0.0000 | 0.58 | 4.470 | 14 |
| 17 | Na 73 | 0.0132 0.0000 0.0151 | 1.48 | 3.634 | 14 |
| 18 | Na 73 | 0.0000 0.0200 0.0000 | 1.25 | 4.572 | 14 |
| 19 | V 81 | 0.0132 0.0000 0.0151 | 10.70 | 51.200 | 14 |
| 20 | V 81 | 0.0000 0.0200 0.0000 | 10.52 | 52.652 | 14 |
| 21 | O 1 | −0.0132 0.0000 −0.0151 | 2.05 | 7.577 | 14 |
| 22 | O 1 | 0.0000 −0.0200 0.0000 | 1.52 | 7.131 | 14 |
| 23 | O 9 | −0.0132 0.0000 −0.0151 | 4.47 | 19.922 | 14 |
| 24 | O 9 | −0.0132 0.0000 0.0151 | 2.74 | 12.150 | 14 |
| 25 | O 9 | 0.0000 −0.0200 0.0000 | 3.07 | 13.790 | 14 |
| 26 | O 25 | −0.0132 0.0000 −0.0151 | 2.80 | 10.444 | 14 |
| 27 | O 25 | 0.0000 −0.0200 0.0000 | 4.58 | 22.397 | 14 |
| 28 | O 33 | −0.0132 0.0000 −0.0151 | 3.25 | 14.429 | 14 |
| 29 | O 33 | 0.0000 −0.0200 0.0000 | 1.63 | 7.168 | 14 |
| 30 | Na 41 | −0.0132 0.0000 −0.0151 | 1.03 | 5.264 | 14 |
| 31 | Na 49 | −0.0132 0.0000 −0.0151 | 1.01 | 2.896 | 14 |
| 32 | Na 49 | −0.0132 0.0000 0.0151 | 2.07 | 5.171 | 14 |
| 33 | Na 49 | 0.0000 −0.0200 0.0000 | 1.11 | 4.026 | 14 |
| 34 | Na 65 | −0.0132 0.0000 −0.0151 | 1.51 | 3.186 | 14 |
| 35 | Na 65 | 0.0000 −0.0200 0.0000 | 1.35 | 3.858 | 14 |
| 36 | Na 73 | −0.0132 0.0000 −0.0151 | 0.99 | 3.659 | 14 |
| 37 | Na 73 | 0.0000 −0.0200 0.0000 | 0.80 | 3.465 | 14 |
| 38 | V 81 | −0.0132 0.0000 −0.0151 | 10.82 | 51.726 | 14 |
| 39 | V 81 | 0.0000 −0.0200 0.0000 | 10.82 | 52.068 | 14 |
| 40 | Na 41 | 0.0000 −0.0200 0.0000 | 1.42 | 4.401 | 14 |

## The run that the report quotes

```
DAV:   8    -0.675038611186E+03    0.58152E-03   -0.34568E-04  4140   0.779E-02    0.436E-02
DAV:   9    -0.675038395836E+03    0.21535E-03   -0.45073E-05  4080   0.441E-02    0.290E-02
DAV:  10    -0.675038250953E+03    0.14488E-03   -0.34882E-06  2175   0.287E-02    0.143E-02
DAV:  11    -0.675038208463E+03    0.42490E-04   -0.45448E-06  2160   0.203E-02    0.807E-03
DAV:  12    -0.675038188971E+03    0.19492E-04   -0.30119E-06  1620   0.129E-02    0.480E-03
DAV:  13    -0.675038181018E+03    0.79534E-05   -0.27339E-06  1620   0.138E-02    0.192E-03
DAV:  14    -0.675038180224E+03    0.79349E-06   -0.23350E-06  1575   0.106E-02
   1 F= -.67503818E+03 E0= -.67503818E+03  d E =-.118224E-13
```

```
  FREE ENERGIE OF THE ION-ELECTRON SYSTEM (eV)
  ---------------------------------------------------
  free  energy   TOTEN  =      -675.03818022 eV

  energy  without entropy=     -675.03818022  energy(sigma->0) =     -675.03818022
 POSITION                                       TOTAL-FORCE (eV/Angst)
 -----------------------------------------------------------------------------------
      3.63798      2.73429      1.63085         0.012359     -0.008328      0.000000
      9.34227      2.73429      1.63085         0.000905     -0.006301      0.000000
      9.34227      5.17454     -1.63085         0.006556      0.010017     -0.000390
      3.63798      5.17454     -1.63085         0.006556      0.010017      0.000390
      2.06631     10.64312      1.63085        -0.009963     -0.016154     -0.000000
      7.77060     10.64312      1.63085        -0.003832     -0.005351      0.000000
      7.77060     13.08337     -1.63085        -0.005524     -0.003516     -0.000809
      2.06631     13.08337     -1.63085        -0.005524     -0.003516      0.000809
      4.83279     13.39299      3.01277        -0.004610     -0.010871      0.003852
      4.83279     13.39299     -3.51062        -0.003875     -0.010869      0.003905
      4.83279     10.33351      3.51062        -0.006137      0.002572     -0.000769
      4.83279     10.33351     -3.01277        -0.001359      0.000813     -0.008599
      6.57579      2.42467     -0.24893         0.004725      0.005602      0.002416
      0.87150      2.42467     -0.24893         0.006120     -0.003467     -0.005636
      0.87150      5.48416      0.24893         0.052494      0.229175      0.188093
      6.57579      5.48416      0.24893         0.005588      0.002909      0.007111
      6.57579      2.42467     -3.01277         0.006120     -0.003467      0.005636
      6.57579      2.42467      3.51062         0.004725      0.005602     -0.002416
      6.57579      5.48416     -3.51062         0.052494      0.229175     -0.188093
      6.57579      5.48416      3.01277         0.005588      0.002909     -0.007111
      4.83279     13.39299      0.24893        -0.004610     -0.010871     -0.003852
     10.53708     13.39299      0.24893        -0.003875     -0.010869     -0.003905
     10.53708     10.33351     -0.24893        -0.001359      0.000813      0.008599
      4.83279     10.33351     -0.24893        -0.006137      0.002572      0.000769
      5.59726     15.65950      1.63085         0.012358     -0.012409      0.000000
      5.59726     15.65950     -4.89254         0.012384     -0.012956      0.000000
      5.59726      8.06699      4.89254         0.015116      0.012923      0.006310
      5.59726      8.06699     -1.63085         0.015116      0.012923     -0.006310
      5.81133      0.15816     -1.63085        -0.018030      0.000957      0.000469
      5.81133      0.15816      4.89254        -0.018030      0.000957     -0.000469
      5.81133      7.75067     -4.89254        -0.253294      0.379372      0.000000
      5.81133      7.75067      1.63085        -0.024984      0.000251     -0.000000
      2.89080     14.96542      1.63085        -0.001575     -0.003622      0.000000
      8.59510     14.96542      1.63085        -0.001186     -0.003257      0.000000
      8.59510      8.76107     -1.63085        -0.005228      0.000035     -0.003949
      2.89080      8.76107     -1.63085        -0.005228      0.000035      0.003949
      8.51778      0.85224     -1.63085         0.005290     -0.003329     -0.000083
      2.81349      0.85224     -1.63085         0.005290     -0.003329      0.000083
      2.81349      7.05659      1.63085         0.152266      0.156816     -0.000000
      8.51778      7.05659      1.63085         0.018253      0.009762     -0.000000
      8.70194     11.86325      0.00000        -0.038045      0.002598      0.000137
      2.99765     11.86325     -0.00000        -0.036949      0.003151     -0.000467
      8.41094      3.95442     -3.26170         0.024964      0.010938     -0.009054
      8.41094      3.95442      3.26170         0.040117     -0.000867      0.001364
      2.99765     11.86325      3.26170        -0.036949      0.003151      0.000467
      2.99765     11.86325     -3.26170        -0.038045      0.002598     -0.000137
      8.41094      3.95442      0.00000         0.040117     -0.000867     -0.001364
      2.70665      3.95442      0.00000         0.024964      0.010938      0.009054
      6.95938     14.52458     -0.08643         0.018653     -0.001896     -0.013471
      1.25509     14.52458     -0.08643         0.018684     -0.001484     -0.013590
      1.25509      9.20191      0.08643         0.022505      0.026860     -0.007003
      6.95938      9.20191      0.08643         0.018969      0.003504      0.013539
      4.44921      1.29308      3.17526        -0.019350      0.006872     -0.012484
      4.44921      1.29308     -3.34813        -0.018573      0.007229     -0.012394
      4.44921      6.61575      3.34813        -0.016628     -0.011707      0.017426
      4.44921      6.61575     -3.17526        -0.018860     -0.025881      0.020242
      4.44921      1.29308      0.08643        -0.019350      0.006872      0.012484
     10.15350      1.29308      0.08643        -0.018573      0.007229      0.012394
     10.15350      6.61575     -0.08643        -0.018860     -0.025881     -0.020242
      4.44921      6.61575     -0.08643        -0.016628     -0.011707     -0.017426
      6.95938     14.52458     -3.17526         0.018684     -0.001484      0.013590
      6.95938     14.52458      3.34813         0.018653     -0.001896      0.013471
      6.95938      9.20191     -3.34813         0.022505      0.026860      0.007003
      6.95938      9.20191      3.17526         0.018969      0.003504     -0.013539
      5.74226     12.16046     -1.63085         0.027301      0.023479      0.000490
      5.74226     12.16046      4.89254         0.027301      0.023479     -0.000490
      5.74226     11.56603     -4.89254         0.026276     -0.014208      0.000000
      5.74226     11.56603      1.63085         0.027967     -0.017606      0.000000
      5.66632      3.65720      1.63085        -0.028555     -0.022860      0.000000
      5.66632      3.65720     -4.89254        -0.010325      0.013160      0.000000
      5.66632      4.25163      4.89254        -0.024881      0.024012      0.009322
      5.66632      4.25163     -1.63085        -0.024881      0.024012     -0.009322
      9.57383     14.49915     -1.63085        -0.016673     -0.001195     -0.000054
      3.86954     14.49915     -1.63085        -0.016673     -0.001195      0.000054
      3.86954      9.22734      1.63085        -0.009796      0.009372     -0.000000
      9.57383      9.22734      1.63085        -0.029069      0.011714     -0.000000
      1.83475      1.31851      1.63085         0.017308      0.008831      0.000000
      7.53904      1.31851      1.63085         0.017310      0.006348     -0.000000
      7.53904      6.59032     -1.63085         0.014675     -0.017795     -0.001549
      1.83475      6.59032     -1.63085         0.014675     -0.017795      0.001549
      6.91430      6.46419     -4.89254        -0.012873     -1.044827      0.000000
      6.91430      6.44419      1.63085        -0.000464     -0.009181      0.000000
      6.91430      1.46464     -1.63085         0.001061      0.000171     -0.005721
      6.91430      1.46464      4.89254         0.001061      0.000171      0.005721
      4.49428      9.37347      4.89254        -0.001935     -0.007603     -0.006552
      4.49428      9.37347     -1.63085        -0.001935     -0.007603      0.006552
      4.49428     14.35303      1.63085        -0.001673      0.017271      0.000000
      4.49428     14.35303     -4.89254        -0.002121      0.017487      0.000000
 -----------------------------------------------------------------------------------
    total drift:                               -0.000711      0.000079     -0.000000
```

## Frequencies at the wave vectors that the supercell holds, in THz

(0.500, 0.500, 0.000): 2.73 2.73 3.01 3.01 3.03 3.03 3.15 3.15 3.28 3.28 3.47 3.47 3.61 3.61 3.73 3.73 4.01 4.01 4.18 4.18 4.19 4.19 4.48 4.48 4.56 4.56 4.70 4.70 4.76 4.76 4.77 4.77 5.14 5.14 5.22 5.22 5.28 5.28 5.65 5.65 5.77 5.77 5.80 5.80 5.88 5.88 6.05 6.05 6.16 6.16 6.33 6.33 6.38 6.38 6.51 6.51 6.61 6.61 6.62 6.62 6.82 6.82 6.89 6.89 7.02 7.02 7.07 7.07 7.21 7.21 7.35 7.35 7.42 7.42 7.54 7.54 7.81 7.81 8.00 8.00 8.37 8.37 8.51 8.51 10.29 10.29 10.32 10.32 10.72 10.72 10.95 10.95 11.14 11.14 11.27 11.27 11.31 11.31 11.56 11.56 11.62 11.62 11.65 11.65 11.87 11.87 11.99 11.99 12.13 12.13 12.20 12.20 12.55 12.55 12.59 12.59 24.32 24.32 24.73 24.73 25.13 25.13 25.28 25.28 25.28 25.28 25.55 25.55 26.24 26.24 26.29 26.29
